# Thermoelectric transport: K8MnZn2Co2Cu2PtF24, polymorph S416

The nominal charges in K8MnZn2Co2Cu2PtF24 are K +1, Mn +2, Zn +2, Co +2, Cu +2, Pt +2 and F -1.

Seebeck coefficient from the bands alone at 300 K, by net doping, for S416 with a gap of 1.24 eV, in μV/K (VASP, r²SCAN+U without spin–orbit coupling; BoltzTraP2; ± is the largest change with a tenth of the k-points left out)
| State | Carriers | 10¹⁸ per cm³ | 10¹⁹ | 10²⁰ | 10¹⁹, with the rate following the density of states |
| --- | --- | --- | --- | --- | --- |
| S416 | holes (too heavy for band transport) | +634 | +435 | +233 | +469 |
| S416 | electrons (too heavy for band transport) | −653 | −454 | −252 | −457 |

Spins
U − J is 2.1 eV on Mn d, as fixed by matching HSE06's moment in this compound; 2.8 eV on Co d, as fixed by matching HSE06's moment in this compound; 3.3 eV on Cu d, as fixed by matching HSE06's moment in this compound. The moments were started opposed, as in the lowest of the calculated orders that fit this cell, and the cell ended with 3.0 μB. That state is kept at every temperature. That parts the two spins' edges by 670 meV for holes and 703 meV for electrons. Once heat disorders the moments both spins would count alike, which can double a band's effective density of states and add up to (k/e) ln 2 to the size of its Seebeck coefficient.

No power factor or zT
Neither is given for holes and electrons, since their scattering wasn't calculated.
